# A search under pressure: La4Pr3Mo4O24

DFT here is VASP in r²SCAN+rVV10.

O at 1 GPa, as DFT relaxed it:
R-3m; a 3.142, b 3.142, c 10.659, α 90.0, β 90.0, γ 120.0
O 6c 0.667 0.333 0.890
O–O contacts of 1.21 Å.

VASP's OSZICAR for O at 1 GPa, and the stress from its OUTCAR, to which the script adds a correction for the finite basis (the Pulay stress):
       N       E                     dE             d eps       ncg     rms          rms(c)
DAV:   1     0.114179613869E+03    0.11418E+03   -0.61567E+03 62408   0.652E+02
DAV:   2    -0.781043874027E+01   -0.12199E+03   -0.10341E+03 74978   0.327E+02
DAV:   3    -0.157447529846E+02   -0.79343E+01   -0.77919E+01 90413   0.786E+01
DAV:   4    -0.158758093792E+02   -0.13106E+00   -0.13097E+00 81220   0.129E+01
DAV:   5    -0.158787761344E+02   -0.29668E-02   -0.29664E-02 88135   0.211E+00
DAV:   6    -0.158788632290E+02   -0.87095E-04   -0.87088E-04 83581   0.374E-01    0.608E+00
DAV:   7    -0.115412050576E+02    0.43377E+01   -0.76409E-01 75151   0.124E+01    0.412E+00
DAV:   8    -0.116254407001E+02   -0.84236E-01   -0.29834E-01 91158   0.558E+00    0.193E+00
DAV:   9    -0.115971257309E+02    0.28315E-01   -0.89493E-02 90248   0.285E+00    0.981E-01
DAV:  10    -0.116164825362E+02   -0.19357E-01   -0.29491E-02 74587   0.197E+00    0.321E-01
DAV:  11    -0.116172409307E+02   -0.75839E-03   -0.20862E-03 86628   0.526E-01    0.125E-01
DAV:  12    -0.116173051218E+02   -0.64191E-04   -0.28466E-04 74608   0.213E-01    0.690E-02
DAV:  13    -0.116174263032E+02   -0.12118E-03   -0.10657E-04 72656   0.107E-01    0.123E-02
DAV:  14    -0.116174298180E+02   -0.35148E-05   -0.66607E-06 87433   0.212E-02    0.734E-03
DAV:  15    -0.116174301214E+02   -0.30336E-06   -0.54954E-06 83225   0.245E-02
   1 F= -.11617430E+02 E0= -.11617430E+02  d E =-.251692E-17  mag=     2.0000
  in kB       4.85419     4.85419     5.37835     0.00000    -0.00000     0.00000
  external pressure =        5.03 kB  Pullay stress =        0.00 kB

La2Mo2O9 at 1 GPa, as DFT relaxed it:
P-1; a 7.004, b 7.191, c 7.206, α 71.1, β 85.4, γ 83.5
La 2i 0.849 0.740 0.844
La 2i 0.375 0.736 0.582
Mo 2i 0.156 0.206 0.648
Mo 2i 0.714 0.274 0.937
O 2i 0.349 0.347 0.652
O 2i 0.012 0.280 0.846
O 2i 0.497 0.772 0.908
O 2i 0.658 0.492 0.740
O 2i 0.270 0.913 0.183
O 2i 0.807 0.418 0.091
O 2i 0.978 0.296 0.465
O 2i 0.681 0.902 0.533
O 2i 0.854 0.055 0.202
La has 9 or 10 O at 2.45–2.86 Å; Mo has 5 O at 1.77–2.14 Å, not counting any longer bonds.

VASP's OSZICAR for La2Mo2O9 at 1 GPa, and the stress from its OUTCAR, to which the script adds a correction for the finite basis (the Pulay stress):
       N       E                     dE             d eps       ncg     rms          rms(c)
DAV:   1    -0.404173756041E+03   -0.40417E+03   -0.91167E+00 18696   0.251E+01    0.600E+00
DAV:   2    -0.403934837795E+03    0.23892E+00   -0.13987E+00 18920   0.177E+01    0.462E+00
DAV:   3    -0.403946049097E+03   -0.11211E-01   -0.34107E-01 19440   0.682E+00    0.375E+00
DAV:   4    -0.403936215813E+03    0.98333E-02   -0.10162E-01 17856   0.523E+00    0.800E-01
DAV:   5    -0.403940951089E+03   -0.47353E-02   -0.49365E-02 19440   0.245E+00    0.738E-01
DAV:   6    -0.403941060928E+03   -0.10984E-03   -0.10499E-02 19376   0.166E+00    0.545E-01
DAV:   7    -0.403941324519E+03   -0.26359E-03   -0.31498E-03 19440   0.677E-01    0.496E-01
DAV:   8    -0.403941553068E+03   -0.22855E-03   -0.12560E-03 19384   0.507E-01    0.492E-01
DAV:   9    -0.403941755439E+03   -0.20237E-03   -0.17082E-03 19176   0.493E-01    0.343E-01
DAV:  10    -0.403941594773E+03    0.16067E-03   -0.75028E-04 19088   0.399E-01    0.294E-01
DAV:  11    -0.403941549303E+03    0.45469E-04   -0.50066E-04 18888   0.192E-01    0.174E-01
DAV:  12    -0.403941554603E+03   -0.52992E-05   -0.13755E-04 17216   0.152E-01    0.132E-01
DAV:  13    -0.403941563825E+03   -0.92227E-05   -0.42923E-05 12000   0.105E-01    0.743E-02
DAV:  14    -0.403941560320E+03    0.35048E-05   -0.56962E-05 11048   0.956E-02
   1 F= -.40394156E+03 E0= -.40394156E+03  d E =-.407141E-16
  in kB       8.34570     8.54061     8.25782     0.01943     0.04411    -0.11776
  external pressure =        8.38 kB  Pullay stress =        0.00 kB

La2MoO6 at 1 GPa, as DFT relaxed it:
P-3; a 8.882, b 8.882, c 5.246, α 90.0, β 90.0, γ 120.0
La 6g 0.090 0.377 0.249
Mo 1a 0.000 0.000 0.000
Mo 2d 0.667 0.333 0.249
O 6g 0.841 0.352 0.483
O 6g 0.846 0.044 0.205
O 6g 0.517 0.157 0.015
La has 9 O at 2.44–2.78 Å; Mo has 6 O at 1.91–1.93 Å.

VASP's OSZICAR for La2MoO6 at 1 GPa, and the stress from its OUTCAR, to which the script adds a correction for the finite basis (the Pulay stress):
       N       E                     dE             d eps       ncg     rms          rms(c)
DAV:   1    -0.447771872938E+03   -0.44777E+03   -0.23163E+01  6584   0.488E+01    0.749E+00
DAV:   2    -0.446682627509E+03    0.10892E+01   -0.86288E+00  7252   0.402E+01    0.790E+00
DAV:   3    -0.446498772819E+03    0.18385E+00   -0.16623E+00  7200   0.173E+01    0.764E+00
DAV:   4    -0.446430890458E+03    0.67882E-01   -0.49442E-01  7280   0.771E+00    0.655E+00
DAV:   5    -0.446304628907E+03    0.12626E+00   -0.77478E-01  7040   0.866E+00    0.118E+00
DAV:   6    -0.446332040454E+03   -0.27412E-01   -0.44256E-01  7280   0.750E+00    0.123E+00
DAV:   7    -0.446336448161E+03   -0.44077E-02   -0.98738E-02  7264   0.422E+00    0.913E-01
DAV:   8    -0.446335264577E+03    0.11836E-02   -0.23021E-02  7264   0.193E+00    0.589E-01
DAV:   9    -0.446334538880E+03    0.72570E-03   -0.14091E-02  7272   0.122E+00    0.131E-01
DAV:  10    -0.446334841942E+03   -0.30306E-03   -0.56964E-03  7104   0.111E+00    0.107E-01
DAV:  11    -0.446335011158E+03   -0.16922E-03   -0.16971E-03  7264   0.437E-01    0.751E-02
DAV:  12    -0.446335040286E+03   -0.29128E-04   -0.61883E-04  7256   0.270E-01    0.411E-02
DAV:  13    -0.446335054936E+03   -0.14650E-04   -0.20238E-04  5672   0.168E-01    0.372E-02
DAV:  14    -0.446335065824E+03   -0.10888E-04   -0.10575E-04  5048   0.127E-01    0.344E-02
DAV:  15    -0.446335065592E+03    0.23152E-06   -0.39055E-05  4336   0.102E-01
   1 F= -.44633507E+03 E0= -.44633507E+03  d E =-.371226E-36
  in kB       7.49949     7.49949     7.26124    -0.00000    -0.00000    -0.00000
  external pressure =        7.42 kB  Pullay stress =        0.00 kB
